# Charges and bonding: LiInAgAuI6, polymorph F2

Calculated with VASP (r²SCAN+rVV10, r²SCAN and HSE06).

The nominal charges in LiInAgAuI6 are Li +1, In +3, Ag +1, Au +1 and I -1.

Charges and bonding of LiInAgAuI6 in polymorph F2
Structure: F2-6 (P1), 40 atoms, standing for 87% of the weight at 300 K
That share includes any other orderings that were assigned to it
Method: Bader basins of the density in r²SCAN with rVV10, by critic2

Bader charges (e) and basin volumes (Å³), as each element's mean (± is the change with lighter settings and to HSE06, and at least 0.01)
Li: +0.89 ± 0.01, nominal charge +1, volume 4.1
In: +1.14 ± 0.01, nominal charge +3, volume 22.1
Ag: +0.33 ± 0.01, nominal charge +1, volume 23.0
Au: -0.06 ± 0.03, nominal charge +1, volume 30.8, sites from -0.07 to -0.05
I: -0.38 ± 0.01, nominal charge -1, volume 48.7, sites from -0.51 to -0.14
Nominal charges are assumed with the formula, for every polymorph alike, and need not be this structure's oxidation states

Hirshfeld charges (e), as each element's mean
Li +0.08, In +0.33, Ag +0.13, Au +0.07, I -0.10

Least density on the line between neighbours (e/Å³), as a mean, with their mean distance and the ELF there
Au–I: 0.56 at 2.58 Å, ELF 0.46
In–I: 0.40 at 2.74 Å, ELF 0.43
Ag–I: 0.28 at 2.88 Å, ELF 0.20
Ag–Au: 0.19 at 3.01 Å, ELF 0.12
Ag–Ag: 0.16 at 2.99 Å, ELF 0.10
Li–I: 0.09 at 2.77 Å, ELF 0.03
Li–Ag: 0.04 at 3.34 Å, ELF 0.02

Range of the smooth density's electrostatic energy at the nuclei, among each element's sites (eV; not core levels: no exchange, correlation or one-centre terms)
Li 0.03, In 0.03, Ag 0.10, Au 0.22, I 0.39

Wall time and hardware
Rough PBE steps, only to start the orbitals (for the charges), in VASP at 600 eV, 40 atoms of F2-6 (P1), 8 k-points, 240 bands: 271 s on 60 CPU cores (Intel(R) Xeon(R) Processor)
r²SCAN+rVV10, self-consistent (for the charges), in VASP at 600 eV, 40 atoms of F2-6 (P1), 8 k-points, 240 bands: 360 s on 60 CPU cores (Intel(R) Xeon(R) Processor)
r²SCAN+rVV10, ELF of converged orbitals (for the charges), in VASP at 600 eV, 40 atoms of F2-6 (P1), 8 k-points, 240 bands: 18 s on 60 CPU cores (Intel(R) Xeon(R) Processor)
Rough PBE steps, only to start the orbitals (for the charges' error bars), in VASP at 500 eV, 40 atoms of F2-6 (P1), 1 k-point, 240 bands: 111 s on 60 CPU cores (AMD EPYC)
r²SCAN, self-consistent (for the charges' error bars), in VASP at 500 eV, 40 atoms of F2-6 (P1), 1 k-point, 240 bands: 150 s on 60 CPU cores (AMD EPYC)
HSE06, self-consistent from converged r²SCAN orbitals (for the charges' error bars), in VASP at 500 eV, 40 atoms of F2-6 (P1), 1 k-point, 240 bands: 546 s on 60 CPU cores (AMD EPYC)
Bader basins in critic2, 40 atoms of F2-6 (P1), grid 200×200×216: 21.9 s with 16 CPU threads (Intel(R) Xeon(R) Processor)
Hirshfeld charges in critic2, 40 atoms of F2-6 (P1), grid 200×200×216: 38.6 s with 16 CPU threads (Intel(R) Xeon(R) Processor)
